# Carrier masses: In4TeCl16, polymorph S4

The nominal charges in In4TeCl16 are In +3, Te +4 and Cl -1.

Band edges (VASP, r²SCAN without spin–orbit coupling; interpolated by BoltzTraP2)
| State | Share that it stands for at 300 K | k-points | Valence top (eV) | Conduction bottom (eV) | Gap (eV) | Fit's miss at held-out points (meV) |
| --- | --- | --- | --- | --- | --- | --- |
| S4 | 1.00 | 52 | −0.019 | 3.333 | 3.352 | 1.6 |

Effective masses at 300 K and a net doping of 10¹⁷ per cm³, in mₑ (BoltzTraP2; the conductivity mass is the harmonic mean of three perpendicular axes; k and [u v w], a lattice direction within 8°, refer to the cell that was run, which may be oblique and unlike the conventional one, and directions in round brackets are Cartesian in its frame; ± is the largest change with a tenth of the k-points left out)
| State | Carriers | Edge's character in the run that relaxed the cell | Edge at k | Valleys there, with spin | Band's width (eV) | Conductivity mass | Lightest | Heaviest | Density-of-states mass |
| --- | --- | --- | --- | --- | --- | --- | --- | --- | --- |
| S4 | holes | Cl p 74%, Te s 21% | (0, 0.5, 0.5) | 2 | 0.24 | 11.0 ± 0.1 | 3.8 along [1 0 0] | over 30 along [0 0 1] | 6.1 |
| S4 | electrons | Te p 36%, Cl p 28%, In s 25% | (0, 0, 0.5) | 2 | 0.17 | 4.32 ± 0.03 | 2.2 along [1 0 0] | 8.3 along [1 2 2] | 2.2 |

The undoped crystal, with the gap for atoms at rest widened by 1.95 eV, as the dielectric-dependent hybrid of r²SCAN widens it
| State | T (K) | Gap (eV) | N_c (per cm³) | N_v (per cm³) | Carriers of each kind (per cm³) |
| --- | --- | --- | --- | --- | --- |
| S4 | 300 | 5.31 | 8.0×10¹⁹ | 3.7×10²⁰ | 4.8×10⁻²⁵ |
| S4 | 600 | 5.31 | 2.9×10²⁰ | 5.9×10²⁰ | 0.022 |
| S4 | 900 | 5.31 | 5.7×10²⁰ | 7.6×10²⁰ | 9.3×10⁵ |

No mobility from the Boltzmann equation
For holes: The holes' conductivity mass is over 3 electron masses, so they would go only about an atomic spacing between collisions, and band transport doesn't describe them.
For electrons: The electrons' conductivity mass is over 3 electron masses, so they would go only about an atomic spacing between collisions, and band transport doesn't describe them.

The density's run stopped on the change in energy, with its residual still at 0.033, so its levels may not have settled fully,
  which no error bar covers.

Wall time and hardware
VASP, r²SCAN, the density and the bands at 52 k-points, with their fit; 42 atoms; 7956 s on 16 CPUs (AMD EPYC)
BoltzTraP2, four fits of the bands with their transport sums; 42 atoms; 15 s on 4 CPUs (AMD EPYC)
BoltzTraP2, one fit with the sums for the Hall factor; 42 atoms; 5 s on 16 CPUs (AMD EPYC)

Further known sources of error: the electrons' incomplete convergence.
